# The study of self-trapping for Rb2LiTl2AgSb6O18: Rb3Li2Tl2Ag2Sb9O27

Its other runs
| Program | Run | Functional | Cutoff or basis | Atoms | k-mesh | Energy (eV) | Levels round the gap (eV) |
| --- | --- | --- | --- | --- | --- | --- | --- |
| VASP | supercell | pbesol | 300 eV | 60 | one point | −353.36110 | 2.363 2.434 4.720 5.379 |
| VASP | supercell | r2scan+rvv10 | 420 eV | 60 | one point | −921.70592 | 2.077 2.268 4.979 5.610 |
| VASP | supercell distorted for a carrier | pbesol | 300 eV | 60 | one point | −352.95009 | 2.680 3.150 4.781 5.341 |
| VASP | supercell distorted for a carrier | pbesol | 300 eV | 60 | one point | −352.92915 | 2.501 2.940 4.703 5.434 |
| VASP | supercell distorted for a carrier | pbesol | 300 eV | 60 | one point | −352.57216 | 2.470 3.657 4.779 5.318 |
| VASP | supercell distorted for a carrier | pbesol | 300 eV | 60 | one point | −352.94114 | 2.474 2.752 4.712 5.415 |
| VASP | supercell distorted for a carrier | pbesol | 300 eV | 60 | one point | −352.56716 | 2.465 3.659 4.776 5.319 |
| VASP | supercell distorted for a carrier | pbesol | 300 eV | 60 | one point | −352.45032 | 2.488 2.771 4.712 5.302 |
| VASP | supercell distorted for a carrier | pbesol | 300 eV | 60 | one point | −352.87613 | 2.480 2.978 4.713 5.440 |
| VASP | supercell distorted for a carrier | r2scan+rvv10 | 420 eV | 60 | one point | −920.79074 | 2.406 3.559 5.044 5.611 |
| VASP | supercell distorted for a carrier | r2scan+rvv10 | 420 eV | 60 | one point | −921.17563 | 2.617 3.076 5.061 5.645 |
| VASP | supercell | pbesol | 300 eV | 60 | one point | −353.36035 | 2.369 2.443 4.723 5.382 |
| VASP | supercell | pbesol | 300 eV | 60 | one point | −353.35792 | 2.369 2.436 4.726 5.388 |
| VASP | supercell distorted for a carrier | pbesol | 300 eV | 60 | one point | −352.97735 | 2.881 2.896 4.813 5.337 |
| VASP | supercell distorted for a carrier | pbesol | 300 eV | 60 | one point | −353.10294 | 2.756 2.832 4.811 5.354 |
| VASP | supercell distorted for a carrier | r2scan+rvv10 | 420 eV | 60 | one point | −921.40748 | 2.550 2.610 5.120 5.682 |
